# Searches of neighbouring compositions: Na4MnSiPt2Pb4CSeF36

DFT here is VASP in r²SCAN+rVV10. “The potential” is a learned interatomic potential.

Na2MnF6, as DFT relaxed it:
P321; a 8.953, b 8.953, c 5.002, α 90.0, β 90.0, γ 120.0
Na 3e 0.000 0.294 0.000
Na 3f 0.000 0.629 0.500
Mn 2d 0.667 0.333 0.003
Mn 1b 0.000 0.000 0.500
F 6g 0.896 0.087 0.295
F 6g 0.749 0.224 0.796
F 6g 0.553 0.144 0.211
Na has 6 F at 2.18–2.35 Å; Mn has 6 F at 1.81 Å.

The relaxation of Na2MnF6 on the coarser k-mesh, printed by the script:
step   energy/eV  volume/Å³  force/(eV/Å)  pressure/GPa  cycles
   1     -198.31     354.23        0.2107         0.182      20
   2  -198.32529    347.192        0.2255         1.036      11
   3  -198.34261    347.199        0.0112         0.159      13

VASP's OSZICAR for Na2MnF6, on the final 5×3×3 k-mesh:
       N       E                     dE             d eps       ncg     rms          rms(c)
DAV:   1     0.599785774030E+04    0.59979E+04   -0.99628E+04  6456   0.234E+03
DAV:   2     0.118357357185E+04   -0.48143E+04   -0.45329E+04  7688   0.112E+03
DAV:   3    -0.991923927218E+02   -0.12828E+04   -0.11843E+04 11216   0.620E+02
DAV:   4    -0.292867973330E+03   -0.19368E+03   -0.18849E+03 12048   0.299E+02
DAV:   5    -0.306313135908E+03   -0.13445E+02   -0.13219E+02 12080   0.842E+01
DAV:   6    -0.307366688181E+03   -0.10536E+01   -0.10396E+01 12104   0.276E+01    0.412E+01
DAV:   7    -0.204446787695E+03    0.10292E+03   -0.56697E+01 10432   0.932E+01    0.198E+01
DAV:   8    -0.198511936935E+03    0.59349E+01   -0.39913E+01 11536   0.803E+01    0.125E+01
DAV:   9    -0.198462542921E+03    0.49394E-01   -0.59724E+00 11176   0.568E+01    0.676E+00
DAV:  10    -0.198164221924E+03    0.29832E+00   -0.12884E+00 12144   0.180E+01    0.418E+00
DAV:  11    -0.198490605753E+03   -0.32638E+00   -0.78786E-01 11160   0.610E+00    0.373E+00
DAV:  12    -0.198333676874E+03    0.15693E+00   -0.45553E-01 11520   0.149E+01    0.556E-01
DAV:  13    -0.198340766726E+03   -0.70899E-02   -0.50795E-02 10976   0.268E+00    0.264E-01
DAV:  14    -0.198343400896E+03   -0.26342E-02   -0.11190E-02 11472   0.105E+00    0.206E-01
DAV:  15    -0.198343071711E+03    0.32919E-03   -0.15222E-03 10912   0.374E-01    0.130E-01
DAV:  16    -0.198342937525E+03    0.13419E-03   -0.90547E-04 11504   0.234E-01    0.396E-02
DAV:  17    -0.198342966615E+03   -0.29090E-04   -0.18286E-04 10712   0.190E-01    0.282E-02
DAV:  18    -0.198343020750E+03   -0.54135E-04   -0.17514E-05  5200   0.566E-02    0.141E-02
DAV:  19    -0.198343033498E+03   -0.12747E-04   -0.10499E-05  4984   0.465E-02    0.624E-03
DAV:  20    -0.198343035342E+03   -0.18443E-05   -0.78428E-06  4336   0.487E-02
   1 F= -.19834304E+03 E0= -.19834304E+03  d E =-.364714E-15  mag=     9.0000

MnPb2F8, as DFT relaxed it:
P-1; a 4.677, b 4.843, c 7.130, α 108.2, β 104.6, γ 94.9
Mn 1f 0.500 0.000 0.500
Pb 2i 0.177 0.669 0.838
F 2i 0.750 0.641 0.970
F 2i 0.719 0.997 0.748
F 2i 0.270 0.652 0.459
F 2i 0.746 0.806 0.372
Mn has 6 F at 1.79–1.82 Å; Pb has 6 F at 2.32–2.78 Å.

The relaxation of MnPb2F8 on the coarser k-mesh, printed by the script:
step   energy/eV  volume/Å³  force/(eV/Å)  pressure/GPa  cycles
   1  -179.29918    146.737        0.3077         1.227      20
   2  -179.29266    143.818        0.3102          2.25      12
   3  -179.31678    146.304        0.0468         0.086      16
   4  -179.31813    146.067        0.0103         0.087      12

VASP's OSZICAR for MnPb2F8, on the final 5×5×4 k-mesh:
       N       E                     dE             d eps       ncg     rms          rms(c)
DAV:   1     0.243564417874E+04    0.24356E+04   -0.53672E+04 18676   0.280E+03
DAV:   2     0.442745856919E+03   -0.19929E+04   -0.18447E+04 18712   0.124E+03
DAV:   3    -0.140971773605E+03   -0.58372E+03   -0.55098E+03 23772   0.655E+02
DAV:   4    -0.224855655459E+03   -0.83884E+02   -0.82068E+02 26656   0.307E+02
DAV:   5    -0.228843555745E+03   -0.39879E+01   -0.39448E+01 24736   0.658E+01
DAV:   6    -0.229246139577E+03   -0.40258E+00   -0.40150E+00 25864   0.210E+01    0.338E+01
DAV:   7    -0.179876369779E+03    0.49370E+02   -0.88697E+01 20960   0.114E+02    0.114E+01
DAV:   8    -0.179573223654E+03    0.30315E+00   -0.50469E+00 26256   0.257E+01    0.680E+00
DAV:   9    -0.179277925635E+03    0.29530E+00   -0.17074E+00 25544   0.159E+01    0.370E+00
DAV:  10    -0.179315864892E+03   -0.37939E-01   -0.87559E-01 26392   0.101E+01    0.257E+00
DAV:  11    -0.179316793013E+03   -0.92812E-03   -0.16150E-01 25416   0.738E+00    0.921E-01
DAV:  12    -0.179320836041E+03   -0.40430E-02   -0.77509E-02 25816   0.522E+00    0.597E-01
DAV:  13    -0.179317506691E+03    0.33294E-02   -0.98086E-03 26120   0.282E+00    0.193E-01
DAV:  14    -0.179318240125E+03   -0.73343E-03   -0.21857E-03 24200   0.542E-01    0.101E-01
DAV:  15    -0.179318267017E+03   -0.26892E-04   -0.37387E-04 26744   0.212E-01    0.382E-02
DAV:  16    -0.179318340492E+03   -0.73475E-04   -0.16879E-04 24784   0.167E-01    0.264E-02
DAV:  17    -0.179318337747E+03    0.27448E-05   -0.23556E-05 18800   0.802E-02
   1 F= -.17931834E+03 E0= -.17931834E+03  d E =-.105535-108  mag=     3.0000

Pb2SeF8, as DFT relaxed it:
P21/c; a 10.729, b 7.498, c 8.566, α 90.0, β 104.8, γ 90.0
Pb 4e 0.536 0.698 0.842
Pb 4e 0.234 0.714 0.517
Se 4e 0.876 0.698 0.172
F 4e 0.568 0.370 0.946
F 4e 0.396 0.518 0.634
F 4e 0.966 0.376 0.843
F 4e 0.180 0.104 0.520
F 4e 0.108 0.103 0.946
F 4e 0.675 0.333 0.707
F 4e 0.699 0.747 0.640
F 4e 0.156 0.966 0.266
Pb has 5 or 8 F at 2.30–2.78 Å; Se has 5 F at 1.75–1.89 Å.

The relaxation of Pb2SeF8 on the coarser k-mesh, printed by the script:
step   energy/eV  volume/Å³  force/(eV/Å)  pressure/GPa  cycles
   1  -690.29712    671.268         0.781         1.862       9
   2  -690.28893    657.923        0.7795         2.519      10
   3  -690.45624    663.083         0.065         0.102      11
   4  -690.44728    666.963        0.0988        -0.135      11
   5  -690.46506    666.113        0.0261        -0.014      11

VASP's OSZICAR for Pb2SeF8, on the final 3×3×3 k-mesh:
       N       E                     dE             d eps       ncg     rms          rms(c)
DAV:   1    -0.690584220641E+03   -0.69058E+03   -0.60807E+00  6046   0.169E+01    0.241E+00
DAV:   2    -0.690471406575E+03    0.11281E+00   -0.69690E-01  8352   0.567E+00    0.107E+00
DAV:   3    -0.690466258308E+03    0.51483E-02   -0.11685E-01  8470   0.178E+00    0.659E-01
DAV:   4    -0.690466987457E+03   -0.72915E-03   -0.24457E-02  8024   0.116E+00    0.311E-01
DAV:   5    -0.690464904665E+03    0.20828E-02   -0.71684E-03  8320   0.499E-01    0.467E-02
DAV:   6    -0.690464995544E+03   -0.90879E-04   -0.11761E-03  8128   0.161E-01    0.423E-02
DAV:   7    -0.690464980380E+03    0.15164E-04   -0.11350E-04  5952   0.921E-02    0.173E-02
DAV:   8    -0.690464967327E+03    0.13053E-04   -0.49183E-05  4664   0.803E-02
   1 F= -.69046497E+03 E0= -.69046497E+03  d E =-.233420E-54

PtPb2F8, as DFT relaxed it:
P-1; a 4.444, b 7.199, c 9.999, α 74.9, β 86.1, γ 89.1
Pt 2i 0.437 0.694 0.194
Pb 2i 0.152 0.794 0.853
Pb 2i 0.738 0.765 0.525
F 2i 0.708 0.854 0.732
F 2i 0.237 0.898 0.570
F 2i 0.650 0.468 0.298
F 2i 0.651 0.699 0.018
F 2i 0.725 0.860 0.248
F 2i 0.228 0.676 0.375
F 2i 0.153 0.533 0.139
F 2i 0.225 0.914 0.084
Pt has 6 F at 1.93–1.96 Å; Pb has 7 or 9 F at 2.32–2.82 Å.

The relaxation of PtPb2F8 on the coarser k-mesh, printed by the script:
step   energy/eV  volume/Å³  force/(eV/Å)  pressure/GPa  cycles
   1  -417.09459    311.687        0.3846         1.983       8
   2  -417.08251    305.488        0.3939         3.018      12
   3  -417.17605    309.953        0.0723         0.143      13
   4  -417.18324    308.841        0.0754        -0.089      13
   5  -417.17613    306.465           0.2         -0.46      12
   6  -417.18641    308.085        0.0373        -0.048      12

VASP's OSZICAR for PtPb2F8, on the final 5×4×3 k-mesh:
       N       E                     dE             d eps       ncg     rms          rms(c)
DAV:   1    -0.417214336804E+03   -0.41721E+03   -0.34952E+00 11757   0.161E+01    0.356E+00
DAV:   2    -0.417186314937E+03    0.28022E-01   -0.36175E-01 14316   0.486E+00    0.129E+00
DAV:   3    -0.417185597076E+03    0.71786E-03   -0.33784E-02 12531   0.117E+00    0.715E-01
DAV:   4    -0.417185627431E+03   -0.30356E-04   -0.54668E-03 14980   0.506E-01    0.511E-01
DAV:   5    -0.417185945952E+03   -0.31852E-03   -0.99367E-04 14076   0.253E-01    0.357E-01
DAV:   6    -0.417186059355E+03   -0.11340E-03   -0.46126E-04 12260   0.223E-01    0.110E-01
DAV:   7    -0.417186048003E+03    0.11351E-04   -0.52116E-05  9740   0.803E-02    0.531E-02
DAV:   8    -0.417186048782E+03   -0.77864E-06   -0.20034E-05  6564   0.423E-02
   1 F= -.41718605E+03 E0= -.41718605E+03  d E =-.180320E-61

NaMnF5, as DFT relaxed it:
P212121; a 4.781, b 5.557, c 12.966, α 90.0, β 90.0, γ 90.0
Na 4a 0.722 0.159 0.128
Mn 4a 0.249 0.650 0.095
F 4a 0.957 0.502 0.144
F 4a 0.437 0.612 0.209
F 4a 0.123 0.935 0.134
F 4a 0.387 0.374 0.043
F 4a 0.566 0.816 0.036
Na has 6 F at 2.23–2.37 Å; Mn has 6 F at 1.74–1.93 Å.

The relaxation of NaMnF5 on the coarser k-mesh, printed by the script:
step   energy/eV  volume/Å³  force/(eV/Å)  pressure/GPa  cycles
   1  -213.01264    364.949        0.2847        -1.855      19
   2  -213.08038    357.697        0.2699        -1.219      13
   3  -213.17253    349.264        0.1494        -0.568      13
   4  -213.18621    342.826         0.071         0.176      13
   5  -213.19244    344.532        0.0171         0.094      16

VASP's OSZICAR for NaMnF5, on the final 5×4×2 k-mesh:
       N       E                     dE             d eps       ncg     rms          rms(c)
DAV:   1     0.681513480466E+04    0.68151E+04   -0.10653E+05 11444   0.245E+03
DAV:   2     0.138466037124E+04   -0.54305E+04   -0.51096E+04 13372   0.118E+03
DAV:   3    -0.645376812549E+02   -0.14492E+04   -0.13318E+04 19380   0.690E+02
DAV:   4    -0.316369241004E+03   -0.25183E+03   -0.23977E+03 20976   0.348E+02
DAV:   5    -0.340112012938E+03   -0.23743E+02   -0.23210E+02 20832   0.126E+02
DAV:   6    -0.342430877245E+03   -0.23189E+01   -0.22819E+01 21048   0.362E+01    0.448E+01
DAV:   7    -0.221580001437E+03    0.12085E+03   -0.69395E+01 18568   0.113E+02    0.223E+01
DAV:   8    -0.213805872912E+03    0.77741E+01   -0.53227E+01 20480   0.107E+02    0.155E+01
DAV:   9    -0.213568803218E+03    0.23707E+00   -0.90965E+00 20136   0.854E+01    0.780E+00
DAV:  10    -0.212990705899E+03    0.57810E+00   -0.11289E+00 20768   0.193E+01    0.441E+00
DAV:  11    -0.213403574876E+03   -0.41287E+00   -0.13309E+00 20208   0.161E+01    0.467E+00
DAV:  12    -0.213186088693E+03    0.21749E+00   -0.62238E-01 19568   0.231E+01    0.594E-01
DAV:  13    -0.213193505095E+03   -0.74164E-02   -0.74729E-02 20368   0.281E+00    0.341E-01
DAV:  14    -0.213195892786E+03   -0.23877E-02   -0.86588E-03 19640   0.128E+00    0.213E-01
DAV:  15    -0.213195577727E+03    0.31506E-03   -0.23570E-03 20352   0.115E+00    0.888E-02
DAV:  16    -0.213195652289E+03   -0.74562E-04   -0.54536E-04 19952   0.290E-01    0.744E-02
DAV:  17    -0.213195594476E+03    0.57813E-04   -0.11611E-04 15440   0.301E-01    0.245E-02
DAV:  18    -0.213195623087E+03   -0.28611E-04   -0.14645E-04 15096   0.870E-02    0.145E-02
DAV:  19    -0.213195628328E+03   -0.52405E-05   -0.10444E-05  7744   0.389E-02
   1 F= -.21319563E+03 E0= -.21319563E+03  d E =-.376437E-69  mag=    11.9998

NaF, as DFT relaxed it:
Fm-3m; a 4.555, b 4.555, c 4.555, α 90.0, β 90.0, γ 90.0
Na 4a 0.000 0.000 0.000
F 4b 0.500 0.000 0.000
Na has 6 F at 2.28 Å.

The relaxation of NaF on the coarser k-mesh, printed by the script:
step  energy/eV  volume/Å³  force/(eV/Å)  pressure/GPa  cycles
   1  -12.08135     24.774             0        -2.344       9
   2  -12.08741     24.282             0        -1.386      10
   3   -12.0907     23.555             0         0.285      10
   4  -12.09071     23.632             0         0.084      18

VASP's OSZICAR for NaF, on the final 9×9×9 k-mesh:
       N       E                     dE             d eps       ncg     rms          rms(c)
DAV:   1    -0.120941540469E+02   -0.12094E+02   -0.26534E-01  2976   0.308E+00    0.289E-01
DAV:   2    -0.120916331489E+02    0.25209E-02   -0.72947E-03  2736   0.716E-01    0.126E-01
DAV:   3    -0.120910281373E+02    0.60501E-03   -0.88004E-04  3024   0.324E-01    0.437E-02
DAV:   4    -0.120908404720E+02    0.18767E-03   -0.11270E-04  2720   0.104E-01    0.104E-02
DAV:   5    -0.120907460086E+02    0.94463E-04   -0.17685E-05  2976   0.418E-02    0.284E-03
DAV:   6    -0.120907311544E+02    0.14854E-04   -0.19616E-06  2832   0.106E-02    0.167E-03
DAV:   7    -0.120907279452E+02    0.32092E-05   -0.16624E-07  2832   0.310E-03    0.150E-04
DAV:   8    -0.120907285882E+02   -0.64299E-06   -0.28256E-09  1728   0.507E-04    0.450E-05
DAV:   9    -0.120907285282E+02    0.60046E-07   -0.77587E-10  1440   0.274E-04
   1 F= -.12090729E+02 E0= -.12090729E+02  d E =-.175823E-14

Pb2F5, as DFT relaxed it:
Cmcm; a 10.555, b 12.748, c 6.017, α 90.0, β 90.0, γ 90.0
Pb 4c 0.500 0.319 0.750
Pb 8g 0.217 0.894 0.250
Pb 4c 0.500 0.889 0.750
F 8g 0.825 0.088 0.250
F 8f 0.500 0.401 0.448
F 8e 0.635 0.000 0.000
F 16h 0.623 0.776 0.033
Pb has 8 or 9 F at 2.10–2.93 Å.

The relaxation of Pb2F5 on the coarser k-mesh, printed by the script:
step   energy/eV  volume/Å³  force/(eV/Å)  pressure/GPa  cycles
   1  -569.61277    412.981        0.0672        -1.542      10
   2  -569.65165    404.776        0.0713        -0.019      12
   3  -569.65455    404.822        0.0053         0.027      11

VASP's OSZICAR for Pb2F5, on the final 4×3×3 k-mesh:
       N       E                     dE             d eps       ncg     rms          rms(c)
DAV:   1    -0.569764804009E+03   -0.56976E+03   -0.43725E+00  5136   0.173E+01    0.212E+00
DAV:   2    -0.569669708907E+03    0.95095E-01   -0.42219E-01  7032   0.579E+00    0.884E-01
DAV:   3    -0.569666310945E+03    0.33980E-02   -0.72939E-02  7112   0.180E+00    0.545E-01
DAV:   4    -0.569668740997E+03   -0.24301E-02   -0.32694E-02  6536   0.180E+00    0.372E-01
DAV:   5    -0.569665505213E+03    0.32358E-02   -0.95461E-03  6704   0.823E-01    0.456E-02
DAV:   6    -0.569665651841E+03   -0.14663E-03   -0.14078E-03  6960   0.230E-01    0.498E-02
DAV:   7    -0.569665650101E+03    0.17403E-05   -0.87428E-05  5216   0.954E-02    0.290E-02
DAV:   8    -0.569665641819E+03    0.82820E-05   -0.51383E-05  4680   0.542E-02
   1 F= -.56966564E+03 E0= -.56966564E+03  d E =-.137941E-58

MnPbF6, as DFT relaxed it:
R-3m; a 7.124, b 7.124, c 6.811, α 90.0, β 90.0, γ 120.0
Mn 3a 0.000 0.000 0.000
Pb 3b 0.000 0.000 0.500
F 18h 0.784 0.216 0.493
Mn has 6 F at 1.81 Å; Pb has 12 F at 2.67–2.73 Å.

The relaxation of MnPbF6 on the coarser k-mesh, printed by the script:
step   energy/eV  volume/Å³  force/(eV/Å)  pressure/GPa  cycles
   1  -110.30874    101.726        0.0346        -1.481      19
   2  -110.31716     99.705        0.0266        -0.016      11
   3  -110.31739     99.787        0.0015          0.06      12

VASP's OSZICAR for MnPbF6, on the final 5×5×5 k-mesh:
       N       E                     dE             d eps       ncg     rms          rms(c)
DAV:   1     0.957337779473E+03    0.95734E+03   -0.44491E+04  7424   0.207E+03
DAV:   2    -0.635160283277E+02   -0.10209E+04   -0.93968E+03  7712   0.862E+02
DAV:   3    -0.146362488441E+03   -0.82846E+02   -0.82047E+02  7920   0.251E+02
DAV:   4    -0.148848134067E+03   -0.24856E+01   -0.24825E+01  7792   0.445E+01
DAV:   5    -0.148971275681E+03   -0.12314E+00   -0.12313E+00  7152   0.904E+00
DAV:   6    -0.148983924320E+03   -0.12649E-01   -0.12648E-01  8336   0.289E+00    0.240E+01
DAV:   7    -0.112170862169E+03    0.36813E+02   -0.24620E+01  7216   0.813E+01    0.109E+01
DAV:   8    -0.110456755374E+03    0.17141E+01   -0.70267E+00  9072   0.570E+01    0.649E+00
DAV:   9    -0.110448590351E+03    0.81650E-02   -0.11876E+00  7936   0.399E+01    0.387E+00
DAV:  10    -0.110338058094E+03    0.11053E+00   -0.57132E-01  9088   0.197E+01    0.303E+00
DAV:  11    -0.110324927707E+03    0.13130E-01   -0.16161E-01  7200   0.110E+01    0.110E+00
DAV:  12    -0.110316265634E+03    0.86621E-02   -0.57383E-02  8864   0.523E+00    0.382E-01
DAV:  13    -0.110317411597E+03   -0.11460E-02   -0.89862E-03  7424   0.295E+00    0.151E-01
DAV:  14    -0.110317334647E+03    0.76950E-04   -0.73201E-04  8112   0.664E-01    0.896E-02
DAV:  15    -0.110317271486E+03    0.63161E-04   -0.36593E-04  8464   0.441E-01    0.235E-02
DAV:  16    -0.110317284814E+03   -0.13327E-04   -0.33984E-05  8000   0.175E-01    0.174E-02
DAV:  17    -0.110317287741E+03   -0.29272E-05   -0.10740E-05  6384   0.119E-01    0.812E-03
DAV:  18    -0.110317285865E+03    0.18757E-05   -0.87483E-07  4304   0.320E-02
   1 F= -.11031729E+03 E0= -.11031729E+03  d E =-.171818-116  mag=     3.0000

Mn2PbF8, as DFT relaxed it:
C2; a 12.136, b 5.008, c 5.392, α 90.0, β 108.8, γ 90.0
Mn 4c 0.247 0.501 0.245
Pb 2b 0.000 0.480 0.500
F 4c 0.306 0.678 0.566
F 4c 0.104 0.635 0.207
F 4c 0.191 0.342 0.914
F 4c 0.393 0.359 0.295
Mn has 6 F at 1.82–2.15 Å; Pb has 6 F at 2.37–2.74 Å.

The relaxation of Mn2PbF8 on the coarser k-mesh, printed by the script:
step   energy/eV  volume/Å³  force/(eV/Å)  pressure/GPa  cycles
   1  -140.89453    158.009        0.1076        -0.851      21
   2  -140.90176    154.869        0.1079        -0.194      12
   3  -140.90765    154.736        0.0165         0.179      14
   4  -140.90767    155.103         0.016         0.057      14

VASP's OSZICAR for Mn2PbF8, on the final 5×5×4 k-mesh:
       N       E                     dE             d eps       ncg     rms          rms(c)
DAV:   1     0.261122997556E+04    0.26112E+04   -0.52009E+04 17684   0.262E+03
DAV:   2     0.466699580834E+03   -0.21445E+04   -0.20215E+04 19007   0.124E+03
DAV:   3    -0.114114710374E+03   -0.58081E+03   -0.54275E+03 25948   0.674E+02
DAV:   4    -0.188270636513E+03   -0.74156E+02   -0.71379E+02 26568   0.291E+02
DAV:   5    -0.193163691778E+03   -0.48931E+01   -0.47213E+01 25408   0.711E+01
DAV:   6    -0.193675930862E+03   -0.51224E+00   -0.50283E+00 26632   0.254E+01    0.310E+01
DAV:   7    -0.141758420189E+03    0.51918E+02   -0.65835E+01 22160   0.124E+02    0.149E+01
DAV:   8    -0.140973819858E+03    0.78460E+00   -0.85668E+00 26784   0.423E+01    0.780E+00
DAV:   9    -0.140889134994E+03    0.84685E-01   -0.14591E+00 26576   0.155E+01    0.450E+00
DAV:  10    -0.140881797734E+03    0.73373E-02   -0.10306E+00 21816   0.204E+01    0.211E+00
DAV:  11    -0.140908744355E+03   -0.26947E-01   -0.15036E-01 26208   0.703E+00    0.803E-01
DAV:  12    -0.140906015964E+03    0.27284E-02   -0.22952E-02 26640   0.205E+00    0.409E-01
DAV:  13    -0.140908800983E+03   -0.27850E-02   -0.16010E-02 24496   0.213E+00    0.201E-01
DAV:  14    -0.140908712800E+03    0.88184E-04   -0.15673E-03 26920   0.641E-01    0.114E-01
DAV:  15    -0.140909251500E+03   -0.53870E-03   -0.13044E-03 25736   0.444E-01    0.536E-02
DAV:  16    -0.140909244710E+03    0.67900E-05   -0.10042E-04 26784   0.179E-01    0.210E-02
DAV:  17    -0.140909267902E+03   -0.23192E-04   -0.32672E-05 23960   0.762E-02    0.940E-03
DAV:  18    -0.140909276982E+03   -0.90806E-05   -0.36358E-06 10360   0.402E-02    0.568E-03
DAV:  19    -0.140909281741E+03   -0.47588E-05   -0.19602E-06 10456   0.303E-02    0.265E-03
DAV:  20    -0.140909281515E+03    0.22594E-06   -0.13270E-06 10216   0.267E-02
   1 F= -.14090928E+03 E0= -.14090928E+03  d E =-.187945E-23  mag=     8.0000

SeF6, as DFT relaxed it:
R-3; a 4.844, b 4.844, c 13.227, α 90.0, β 90.0, γ 120.0
Se 3a 0.000 0.000 0.000
F 18f 0.655 0.041 0.259
Se has 6 F at 1.70 Å.

The relaxation of SeF6 on the coarser k-mesh, printed by the script:
step  energy/eV  volume/Å³  force/(eV/Å)  pressure/GPa  cycles
   1  -43.58945      91.61        0.0136        -0.348       8
   2  -43.59102      89.79        0.0122        -0.048      10
   3  -43.59083     89.469        0.0107        -0.067      10
   4  -43.59131     89.594        0.0033        -0.035      11

VASP's OSZICAR for SeF6, on the final 6×6×5 k-mesh:
       N       E                     dE             d eps       ncg     rms          rms(c)
DAV:   1    -0.435964134128E+02   -0.43596E+02   -0.10585E+00  6320   0.182E+01    0.759E-01
DAV:   2    -0.435903271373E+02    0.60863E-02   -0.48636E-02  9656   0.179E+00    0.429E-01
DAV:   3    -0.435911282766E+02   -0.80114E-03   -0.52696E-03  8840   0.500E-01    0.191E-01
DAV:   4    -0.435914343939E+02   -0.30612E-03   -0.89199E-04  9432   0.372E-01    0.321E-02
DAV:   5    -0.435914303060E+02    0.40879E-05   -0.42259E-05 10360   0.770E-02    0.145E-02
DAV:   6    -0.435914377138E+02   -0.74077E-05   -0.14515E-05  8056   0.320E-02    0.468E-03
DAV:   7    -0.435914386087E+02   -0.89496E-06   -0.54798E-07  5072   0.960E-03
   1 F= -.43591439E+02 E0= -.43591439E+02  d E =-.314061E-11

Na2PtF6, as DFT relaxed it:
P42/mnm; a 4.945, b 4.945, c 9.959, α 90.0, β 90.0, γ 90.0
Na 4e 0.500 0.500 0.164
Pt 2a 0.000 0.000 0.000
F 8j 0.184 0.184 0.146
F 4g 0.722 0.278 0.000
Na has 6 F at 2.21–2.28 Å; Pt has 6 F at 1.94–1.95 Å.

The relaxation of Na2PtF6 on the coarser k-mesh, printed by the script:
step   energy/eV  volume/Å³  force/(eV/Å)  pressure/GPa  cycles
   1  -190.67719    249.275        0.0324        -0.804      11
   2  -190.69503    244.322        0.0381         0.086      15
   3  -190.69749    243.532        0.0048         0.057      13

VASP's OSZICAR for Na2PtF6, on the final 5×5×3 k-mesh:
       N       E                     dE             d eps       ncg     rms          rms(c)
DAV:   1    -0.190728225116E+03   -0.19073E+03   -0.28938E+00  2764   0.143E+01    0.379E+00
DAV:   2    -0.190696788807E+03    0.31436E-01   -0.26863E-01  3744   0.392E+00    0.122E+00
DAV:   3    -0.190699157154E+03   -0.23683E-02   -0.23271E-02  3980   0.118E+00    0.852E-01
DAV:   4    -0.190698216949E+03    0.94020E-03   -0.57327E-03  3296   0.535E-01    0.218E-01
DAV:   5    -0.190698000410E+03    0.21654E-03   -0.86188E-04  3488   0.210E-01    0.195E-01
DAV:   6    -0.190697993712E+03    0.66983E-05   -0.84025E-05  3456   0.663E-02    0.177E-01
DAV:   7    -0.190697950014E+03    0.43698E-04   -0.12796E-05  2320   0.415E-02    0.116E-01
DAV:   8    -0.190697889497E+03    0.60517E-04   -0.14277E-05  1872   0.267E-02    0.632E-02
DAV:   9    -0.190697885404E+03    0.40924E-05   -0.32868E-06  1472   0.214E-02
   1 F= -.19069789E+03 E0= -.19069789E+03  d E =-.535223E-53

The lowest states of the two searches for PtPb2F8, in the potential:
group  atoms  Å³/atom  meV/atom
P-1       22    14.17       0.0
P-1       22    14.17       0.0
P-1       11    13.91       0.7
P-1       11    13.91       0.7
C2/c      22    14.04       2.0
C2/c      22    14.03       2.0
P-1       22    14.04       2.5
P-1       22    14.51       3.9
P-1       22    14.50       3.9
P-1       33    14.37       5.3
P-1       33    14.37       5.3
P-1       44    14.29       5.7

The lowest of them:
P-1; a 4.484, b 7.168, c 10.048, α 104.4, β 94.6, γ 90.2
Pt 2i 0.585 0.309 0.191
Pb 2i 0.884 0.199 0.856
Pb 2i 0.272 0.230 0.524
F 2i 0.283 0.148 0.728
F 2i 0.763 0.104 0.564
F 2i 0.371 0.531 0.284
F 2i 0.361 0.284 0.016
F 2i 0.314 0.143 0.252
F 2i 0.808 0.344 0.369
F 2i 0.856 0.469 0.127
F 2i 0.802 0.091 0.093
Pt has 6 F at 1.92–1.94 Å; Pb has 5 or 6 F at 2.26–2.67 Å.

The lowest states of the two searches for MnPb2F8, in the potential:
group  atoms  Å³/atom  meV/atom
P-1       11    13.34       0.0
P-1       11    13.34       0.0
C2/c      22    13.54       0.8
C2/c      22    13.54       0.8
C2/c      22    13.35       1.4
C2/c      22    13.34       1.4
P21/c     22    13.63       2.7
P21/c     22    13.63       2.7
P-1       22    14.13       3.0
P-1       22    14.12       3.0
P21/c     22    13.86       3.5
P21/c     22    13.86       3.5

The lowest of them:
P-1; a 4.680, b 4.908, c 7.079, α 108.4, β 105.1, γ 94.4
Mn 1f 0.500 0.000 0.500
Pb 2i 0.173 0.660 0.837
F 2i 0.751 0.633 0.968
F 2i 0.718 0.998 0.751
F 2i 0.271 0.659 0.459
F 2i 0.744 0.804 0.374
Mn has 6 F at 1.79–1.81 Å; Pb has 5 F at 2.27–2.65 Å.

The lowest states of the two searches for NaPtPbF7, in the potential:
group  atoms  Å³/atom  meV/atom
C2/m      20    13.90       0.0
P-1       20    13.89       0.0
P21       20    14.41       0.7
P21       20    14.41       0.7
C2/m      20    13.99       1.8
P-1       20    14.00       1.8
P1        20    13.89       1.9
P1        20    13.89       1.9
C2        20    13.91       2.0
Cc        20    14.49       2.8
Cc        20    14.50       2.8
P1        20    13.96       4.4

The lowest of them:
P-1; a 5.410, b 5.412, c 9.508, α 88.1, β 88.1, γ 88.0
Na 2i 0.730 0.770 0.500
Pt 2i 0.195 0.695 0.235
Pb 2i 0.715 0.216 0.167
F 2i 0.296 0.424 0.117
F 2i 0.403 0.905 0.116
F 2i 0.982 0.482 0.348
F 2i 0.080 0.962 0.352
F 2i 0.462 0.580 0.351
F 2i 0.581 0.081 0.364
F 2i 0.078 0.203 0.883
Na has 8 F at 2.23–2.55 Å; Pt has 6 F at 1.92–1.94 Å; Pb has 2 F at 2.11–2.49 Å.

The lowest states of the two searches for NaSiPbF7, in the potential:
group  atoms  Å³/atom  meV/atom
P21       20    12.92       0.0
P21       20    12.83       3.2
P1        20    12.77       3.9
C2/m      20    12.69       6.2
C2/m      20    12.69       6.2
P-1       20    12.65       7.4
P21       20    12.74       8.2
P21       20    12.74       8.2
Pc        20    12.76       8.6
Pc        20    12.77       8.6
C2        20    12.71       8.9
P1        20    13.01      12.6

The lowest of them:
P21; a 5.253, b 5.151, c 9.563, α 90.0, β 93.3, γ 90.0
Na 2a 0.734 0.600 0.508
Si 2a 0.739 0.052 0.299
Pb 2a 0.778 0.091 0.885
F 2a 0.131 0.982 0.011
F 2a 0.006 0.732 0.730
F 2a 0.513 0.362 0.662
F 2a 0.626 0.069 0.133
F 2a 0.844 0.023 0.470
F 2a 0.098 0.278 0.736
F 2a 0.431 0.813 0.658
Na has 7 F at 2.25–2.58 Å; Si has 6 F at 1.66–1.70 Å; Pb has 4 F at 2.23–2.55 Å.

The lowest states of the two searches for NaMnPbF7, in the potential:
group  atoms  Å³/atom  meV/atom
C2/m      20    13.18       0.0
C2/m      20    13.19       0.0
C2/m      20    13.13       0.3
C2/m      20    13.12       0.3
C2        20    13.17       1.3
C2        20    13.17       1.3
P21       20    13.28       2.6
P21       20    13.28       2.6
Pc        20    13.31       2.8
P1        20    13.30       2.8
Cc        20    13.64       4.6
Cc        20    13.63       4.6

The lowest of them:
P-1; a 5.312, b 5.316, c 9.992, α 75.2, β 75.2, γ 86.4
Na 1h 0.500 0.500 0.500
Na 1b 0.000 0.000 0.500
Mn 2i 0.818 0.319 0.772
Pb 2i 0.308 0.809 0.827
F 2i 0.501 0.353 0.887
F 2i 0.964 0.467 0.877
F 2i 0.665 0.164 0.671
F 2i 0.130 0.268 0.660
F 2i 0.769 0.629 0.658
F 2i 0.284 0.784 0.621
F 2i 0.149 0.997 0.112
Na has 8 F at 2.25–2.63 Å; Mn has 6 F at 1.79–1.82 Å; Pb has 2 F at 2.13–2.52 Å.

The lowest states of the two searches for Na4MnSiF12, in the potential:
group  atoms  Å³/atom  meV/atom
P21       36    12.78       0.0
P21       36    12.78       0.4
P21       36    12.78       0.6
P2        18    12.77       0.7
P2        18    12.78       0.7
P2        36    12.79       1.2
C2        36    12.79       1.2
Cc        36    12.88       2.8
P2        36    12.43       3.1
Cmmm      18    12.43       3.8
Cmmm      18    12.43       3.8
P21/c     36    12.42       3.8

The lowest of them:
P21; a 4.933, b 5.190, c 17.970, α 90.0, β 90.0, γ 90.0
Na 2a 0.249 0.503 0.302
Na 2a 0.750 0.504 0.977
Na 2a 0.750 0.004 0.189
Na 2a 0.750 0.502 0.474
Mn 2a 0.747 0.002 0.370
Si 2a 0.250 0.504 0.124
F 2a 0.944 0.141 0.943
F 2a 0.950 0.741 0.879
F 2a 0.445 0.368 0.057
F 2a 0.549 0.268 0.879
F 2a 0.057 0.641 0.190
F 2a 0.954 0.144 0.299
F 2a 0.542 0.862 0.298
F 2a 0.443 0.368 0.190
F 2a 0.957 0.144 0.442
F 2a 0.956 0.717 0.374
F 2a 0.464 0.356 0.559
F 2a 0.539 0.287 0.375
Na has 6 F at 2.20–2.42 Å; Mn has 6 F at 1.79–1.82 Å; Si has 6 F at 1.67–1.70 Å.

The lowest states of the two searches for Na2Pt2PbF12, in the potential:
group  atoms  Å³/atom  meV/atom
Cc        34    13.82       0.0
I-4       17    13.94       0.8
P1        17    13.95       0.8
P21       34    13.78       2.3
Pc        34    13.82       2.6
P1        34    13.70       8.7
P1        34    13.73       8.9
P1        34    13.74       9.1
P1        34    13.87       9.5
P1        34    13.88       9.6
P1        34    13.74      10.0
C2/c      34    13.05      12.0

The lowest of them:
P1; a 4.970, b 4.970, c 19.027, α 90.0, β 89.9, γ 90.0
Na 0.501 0.501 0.298
Na 0.002 0.002 0.204
Na 0.006 0.006 0.798
Na 0.506 0.505 0.704
Pt 0.002 0.001 0.379
Pt 0.503 0.502 0.123
Pt 0.505 0.505 0.879
Pt 0.005 0.005 0.623
Pb 0.003 0.003 0.001
Pb 0.506 0.504 0.501
F 0.774 0.157 0.450
F 0.716 0.656 0.197
F 0.216 0.847 0.304
F 0.278 0.344 0.052
F 0.228 0.842 0.450
F 0.731 0.660 0.052
F 0.240 0.309 0.382
F 0.265 0.810 0.120
F 0.788 0.155 0.305
F 0.741 0.194 0.120
F 0.763 0.692 0.382
F 0.288 0.348 0.197
F 0.347 0.732 0.950
F 0.159 0.220 0.697
F 0.659 0.292 0.804
F 0.847 0.776 0.552
F 0.663 0.278 0.950
F 0.163 0.229 0.551
F 0.813 0.744 0.882
F 0.697 0.243 0.620
F 0.351 0.720 0.805
F 0.313 0.766 0.620
F 0.197 0.267 0.882
F 0.851 0.792 0.698
Na has 6 F at 2.24–2.33 Å; Pt has 6 F at 1.92–1.94 Å; Pb has 8 F at 2.38–2.80 Å.

The lowest states of the two searches for PtPb2SeF12, in the potential:
group  atoms  Å³/atom  meV/atom
P21       32    14.54       0.0
P21       32    14.76       1.0
P1        32    14.31       2.3
P1        32    14.57       2.4
P1        32    14.79       2.4
P1        32    14.79       2.4
P1        32    14.32       2.5
P1        32    14.42       3.0
P-1       32    13.53       3.2
P1        16    14.69       3.6
P1        16    14.39       3.7
P1        32    14.03       4.3

The lowest of them:
P1; a 4.745, b 7.693, c 12.858, α 82.4, β 89.9, γ 89.9
Pt 0.166 0.942 0.266
Pt 0.666 0.090 0.706
Pb 0.568 0.717 0.500
Pb 0.069 0.315 0.471
Pb 0.691 0.184 0.034
Pb 0.192 0.849 0.937
Se 0.157 0.443 0.784
Se 0.658 0.589 0.187
F 0.996 0.041 0.792
F 0.841 0.887 0.353
F 0.010 0.598 0.509
F 0.496 0.992 0.179
F 0.666 0.919 0.978
F 0.314 0.053 0.379
F 0.816 0.979 0.592
F 0.995 0.158 0.204
F 0.844 0.309 0.646
F 0.344 0.724 0.325
F 0.342 0.144 0.618
F 0.496 0.874 0.767
F 0.881 0.531 0.298
F 0.953 0.445 0.906
F 0.165 0.114 0.993
F 0.381 0.501 0.673
F 0.510 0.434 0.462
F 0.410 0.533 0.853
F 0.913 0.500 0.118
F 0.984 0.632 0.744
F 0.025 0.826 0.150
F 0.524 0.206 0.821
F 0.455 0.587 0.065
F 0.485 0.400 0.227
Pt has 6 F at 1.92–1.95 Å; Pb has 5 F at 2.25–2.73 Å; Se has 4 F at 1.69–1.84 Å.

The lowest states of the two searches for Pb2SeF8, in the potential:
group  atoms  Å³/atom  meV/atom
P21/c     44    15.26       0.0
P1        44    14.96       6.3
P1        44    14.97       6.4
Pc        22    15.01       7.4
Pc        22    15.01       7.4
P21       22    14.94       7.9
P21       22    14.94       7.9
P-1       44    14.92       8.5
C2        22    14.97       8.6
C2        22    14.97       8.6
C2        22    14.64       9.7
P21       22    15.07       9.9

The lowest of them:
P21/c; a 10.776, b 7.500, c 8.563, α 90.0, β 104.1, γ 90.0
Pb 4e 0.535 0.701 0.848
Pb 4e 0.239 0.715 0.525
Se 4e 0.873 0.699 0.171
F 4e 0.570 0.375 0.944
F 4e 0.400 0.526 0.638
F 4e 0.973 0.369 0.850
F 4e 0.181 0.112 0.520
F 4e 0.113 0.098 0.941
F 4e 0.673 0.330 0.700
F 4e 0.697 0.751 0.642
F 4e 0.157 0.967 0.273
Pb has 5 or 8 F at 2.27–2.80 Å; Se has 5 F at 1.73–1.89 Å.

The lowest states of the two searches for PbSeF6, in the potential:
group  atoms  Å³/atom  meV/atom
P21/c     32    14.15       0.0
P-1       32    15.09       2.6
P-1       32    15.09       2.6
P21       16    15.25       3.5
P21       16    15.24       3.5
P-1       32    14.92       3.6
P-1       16    15.25       4.3
P-1       32    15.26       4.3
Cmc21     16    14.48       4.3
Cmc21     16    14.48       4.3
P1        64    14.80       4.8
P-1       32    15.08       4.9

The lowest of them:
P-1; a 4.540, b 7.260, c 13.742, α 90.0, β 90.0, γ 90.1
Pb 2i 0.650 0.248 0.635
Pb 2i 0.150 0.249 0.865
Se 2i 0.562 0.750 0.866
Se 2i 0.062 0.749 0.634
F 2i 0.259 0.925 0.568
F 2i 0.290 0.568 0.820
F 2i 0.656 0.250 0.801
F 2i 0.156 0.250 0.698
F 2i 0.743 0.425 0.433
F 2i 0.759 0.925 0.932
F 2i 0.757 0.575 0.933
F 2i 0.833 0.751 0.536
F 2i 0.333 0.750 0.964
F 2i 0.791 0.567 0.679
F 2i 0.292 0.931 0.820
F 2i 0.208 0.069 0.319
Pb has 5 F at 2.28–2.48 Å; Se has 5 F at 1.70–1.91 Å.

The lowest states of the two searches for Na2MnF6, in the potential:
group    atoms  Å³/atom  meV/atom
P321        27    13.12       0.0
P321        27    13.12       0.0
P21212      18    13.14       5.5
P21212      18    13.14       5.5
P42/mnm     18    12.83       8.2
P42/mnm     18    12.83       8.2
Pnnm        18    14.31      14.2
Pnnm        18    14.31      14.2
P-31c       18    12.81      15.8
P-31c       18    12.82      15.8
P21/c       18    13.52      16.3
P21/c       18    13.52      16.3

The lowest of them:
P321; a 9.002, b 9.002, c 5.047, α 90.0, β 90.0, γ 120.0
Na 3e 0.000 0.293 0.000
Na 3f 0.000 0.628 0.500
Mn 2d 0.667 0.333 0.005
Mn 1b 0.000 0.000 0.500
F 6g 0.897 0.087 0.298
F 6g 0.747 0.224 0.800
F 6g 0.553 0.145 0.210
Na has 6 F at 2.20–2.38 Å; Mn has 6 F at 1.80–1.81 Å.

The lowest states of the two searches for Na2SiPtPb2F14, in the potential:
group  atoms  Å³/atom  meV/atom
P21       40    13.71       0.0
P1        20    13.72       0.0
P1        20    13.72       0.0
P21       40    13.72       0.0
P21       40    13.71       0.2
P1        40    13.72       0.7
P21       40    13.73       0.7
P1        40    13.72       0.7
P1        40    13.72       0.8
P1        40    13.72       0.8
P1        40    13.73       1.0
P1        40    13.73       1.0

The lowest of them:
P21; a 5.373, b 5.293, c 19.339, α 90.0, β 94.6, γ 90.0
Na 2a 0.736 0.955 0.504
Na 2a 0.718 0.974 0.010
Si 2a 0.266 0.902 0.596
Pt 2a 0.749 0.401 0.894
Pb 2a 0.234 0.937 0.800
Pb 2a 0.791 0.443 0.684
F 2a 0.893 0.810 0.738
F 2a 0.047 0.587 0.879
F 2a 0.115 0.631 0.615
F 2a 0.386 0.923 0.679
F 2a 0.911 0.092 0.870
F 2a 0.117 0.311 0.751
F 2a 0.606 0.434 0.799
F 2a 0.015 0.073 0.611
F 2a 0.575 0.696 0.923
F 2a 0.460 0.207 0.916
F 2a 0.847 0.369 0.487
F 2a 0.514 0.721 0.578
F 2a 0.425 0.159 0.575
F 2a 0.879 0.358 0.989
Na has 7 or 8 F at 2.25–2.67 Å; Si has 6 F at 1.67–1.70 Å; Pt has 6 F at 1.92–1.94 Å; Pb has 4 or 5 F at 2.21–2.65 Å.
